# Thermodynamic integration for F1-1: K7Na7Tl7Ag7Hg8O18

Its self-consistent runs, the preliminary ones and those for corrections included. Energies and band edges depend on the program, functional, cutoff and k-points. VASP's pressures are less well converged than its energies
| Program | Functional | Cutoff (eV) | Cell | Å³/atom | k-points | Energy (eV) | Pressure (GPa) | Largest force (eV/Å) |
| --- | --- | --- | --- | --- | --- | --- | --- | --- |
| VASP | r2scan+rvv10 | 600 | K7Na7Tl7Ag7Hg8O18 | 18.975 | 14 | −1117.51503 | 0.016 | 0.0283 |
| VASP | r2scan+rvv10 | 600 | K14Na14Tl14Ag14Hg16O36 | 21.925 | 3 | −2208.11385 | 0.118 | 3.8083 |
| VASP | r2scan+rvv10 | 600 | K14Na14Tl14Ag14Hg16O36 | 20.335 | 4 | −2211.04891 | 0.312 | 3.6006 |
| VASP | r2scan+rvv10 | 600 | K14Na14Tl14Ag14Hg16O36 | 23.076 | 4 | −2190.94328 | −0.838 | 3.4699 |
| VASP | r2scan+rvv10 | 600 | K14Na14Tl14Ag14Hg16O36 | 19.053 | 3 | −2231.03242 | 0.135 | 2.0104 |
| VASP | r2scan+rvv10 | 600 | K14Na14Tl14Ag14Hg16O36 | 25.922 | 3 | −2188.62189 | −0.595 | 5.8042 |
| VASP | r2scan+rvv10 | 600 | K14Na14Tl14Ag14Hg16O36 | 25.189 | 4 | −2194.45003 | −1.114 | 4.8858 |
| VASP | r2scan+rvv10 | 600 | K14Na14Tl14Ag14Hg16O36 | 21.891 | 4 | −2212.73220 | −1.272 | 3.2460 |
| VASP | r2scan+rvv10 | 600 | K14Na14Tl14Ag14Hg16O36 | 19.956 | 3 | −2222.11079 | −0.461 | 2.8655 |
| VASP | r2scan+rvv10 | 600 | K14Na14Tl14Ag14Hg16O36 | 27.211 | 3 | −2194.90413 | −1.507 | 2.9187 |
| VASP | r2scan+rvv10 | 600 | K14Na14Tl14Ag14Hg16O36 | 19.710 | 4 | −2229.77671 | −0.467 | 2.7103 |
| VASP | r2scan+rvv10 | 600 | K14Na14Tl14Ag14Hg16O36 | 19.426 | 3 | −2227.50062 | −0.204 | 2.7049 |
| VASP | r2scan+rvv10 | 600 | K14Na14Tl14Ag14Hg16O36 | 28.211 | 3 | −2185.63268 | −1.866 | 4.0486 |
